# Self-consistent phonons for S1: RbYbAu3

Its self-consistent runs, the preliminary ones and those for corrections included. Energies and band edges depend on the cutoff and k-points, and different programs and functionals share no zero
| Program | Functional | Cutoff (eV) | Cell | Å³/atom | k-points | Energy (eV) | Pressure (GPa) | Largest force (eV/Å) |
| --- | --- | --- | --- | --- | --- | --- | --- | --- |
| Our DFT code | r2scan+rvv10 | 500 | Rb2Yb2Au6 | 25.519 | 12 | −113127.57867 | −0.230 | 0.0246 |
| Our DFT code | r2scan+rvv10 | 500 | Rb2Yb2Au6 | 25.342 | 36 | −113127.60247 | −0.014 | 0.0093 |
| Our DFT code | r2scan+rvv10 | 500 | Rb2Yb2Au6 | 25.342 | 80 | −113127.60184 | −0.007 | 0.0286 |
| Our DFT code | r2scan+rvv10 | 500 | Rb2Yb2Au6 | 25.342 | 48 | −113127.59973 | 0.019 | 0.0308 |
| Our DFT code | r2scan+rvv10 | 500 | Rb8Yb8Au24 | 25.785 | 12 | −452508.13585 | −0.003 | 1.6199 |
| Our DFT code | r2scan+rvv10 | 500 | Rb8Yb8Au24 | 25.785 | 12 | −452508.70466 | −0.020 | 1.4562 |
| Our DFT code | r2scan+rvv10 | 500 | Rb8Yb8Au24 | 25.785 | 12 | −452508.36325 | 0.179 | 1.6031 |
| Our DFT code | r2scan+rvv10 | 500 | Rb8Yb8Au24 | 25.785 | 12 | −452508.57060 | −0.295 | 1.1471 |
| Our DFT code | r2scan+rvv10 | 500 | Rb8Yb8Au24 | 25.785 | 12 | −452508.54972 | −0.344 | 1.3477 |
| Our DFT code | r2scan+rvv10 | 500 | Rb8Yb8Au24 | 25.785 | 12 | −452508.25013 | −0.056 | 1.5607 |
| Our DFT code | r2scan+rvv10 | 500 | Rb8Yb8Au24 | 25.785 | 12 | −452508.61124 | −0.193 | 2.1125 |
| Our DFT code | r2scan+rvv10 | 500 | Rb8Yb8Au24 | 25.785 | 12 | −452508.59185 | −0.203 | 1.0806 |
| Our DFT code | r2scan+rvv10 | 500 | Rb8Yb8Au24 | 25.785 | 12 | −452508.34449 | −0.120 | 1.5632 |
| Our DFT code | r2scan+rvv10 | 500 | Rb8Yb8Au24 | 25.785 | 12 | −452508.67586 | −0.103 | 1.1567 |
